# The vibrations under pressure: TbNd2Zr3, polymorph F1 (part 1 of 2)

TbNd2Zr3 is treated as an alloy, with no charges.

The state of this polymorph that was run is F1-1.

The modes are from r²SCAN+rVV10, in our DFT code. The log of the vibrations tells of the 4f electrons.

Pressure shortens bonds and usually raises their frequencies, and a mode that falls instead may point to a coming distortion. The elastic constants and the atoms' shifts under strain, from strained cells, gave the cell and the atoms for a small pressure of each sign. Each of those cells then had its force constants calculated as the relaxed one had, by displacements of 0.015 Å in r²SCAN+rVV10, in our DFT code.

The relaxed cell was strained in each of the six ways, in both senses, with the atoms held at their fractional places. The stress in GPa, positive in tension, and the forces in eV/Å are from r²SCAN+rVV10 on a mesh of 8×7×2 k-points. Shears are engineering strains, and tensors are listed as xx, yy, zz, yz, xz and xy. Our DFT code returned:

```
strain xx +1%
stress 0.8166 0.3759 0.4248 0.0000 0.0000 0.0000
Zr1 0.00709 0.02066 0.00000
Zr2 -0.00709 -0.02066 0.00000
Zr3 -0.04520 0.00849 0.00000
Zr4 0.01952 -0.00302 0.00000
Zr5 0.04520 -0.00849 0.00000
Zr6 -0.01952 0.00302 0.00000
Zr7 0.00709 -0.02066 0.00000
Zr8 -0.00709 0.02066 0.00000
Zr9 -0.04520 -0.00849 0.00000
Zr10 0.01952 0.00302 0.00000
Zr11 0.04520 0.00849 0.00000
Zr12 -0.01952 -0.00302 0.00000
Nd1 -0.00958 -0.00838 0.00000
Nd2 0.00324 -0.00935 0.00000
Nd3 0.00958 -0.00838 0.00000
Nd4 -0.00324 0.00935 0.00000
Nd5 -0.00958 0.00838 0.00000
Nd6 0.00324 0.00935 0.00000
Nd7 0.00958 0.00838 0.00000
Nd8 -0.00324 -0.00935 0.00000
Tb1 -0.04477 -0.01932 0.00000
Tb2 0.04477 -0.01932 0.00000
Tb3 -0.04477 0.01932 0.00000
Tb4 0.04477 0.01932 0.00000

strain xx -1%
stress -0.9600 -0.3929 -0.4919 0.0000 0.0000 0.0000
Zr1 -0.01006 -0.00901 0.00000
Zr2 0.01006 0.00901 0.00000
Zr3 0.05620 -0.01754 0.00000
Zr4 -0.03197 -0.01074 0.00000
Zr5 -0.05620 0.01754 0.00000
Zr6 0.03197 0.01074 0.00000
Zr7 -0.01006 0.00901 0.00000
Zr8 0.01006 -0.00901 0.00000
Zr9 0.05620 0.01754 0.00000
Zr10 -0.03197 0.01074 0.00000
Zr11 -0.05620 -0.01754 0.00000
Zr12 0.03197 -0.01074 0.00000
Nd1 0.00371 -0.01663 0.00000
Nd2 -0.01094 0.00537 0.00000
Nd3 -0.00371 -0.01663 0.00000
Nd4 0.01094 -0.00537 0.00000
Nd5 0.00371 0.01663 0.00000
Nd6 -0.01094 -0.00537 0.00000
Nd7 -0.00371 0.01663 0.00000
Nd8 0.01094 0.00537 0.00000
Tb1 0.03862 0.04278 0.00000
Tb2 -0.03862 0.04278 0.00000
Tb3 0.03862 -0.04278 0.00000
Tb4 -0.03862 -0.04278 0.00000

strain yy +1%
stress 0.3258 1.0103 0.3605 0.0000 0.0000 0.0000
Zr1 -0.00852 -0.00969 0.00000
Zr2 0.00852 0.00969 0.00000
Zr3 -0.00540 -0.04273 0.00000
Zr4 -0.01121 -0.02488 0.00000
Zr5 0.00540 0.04273 0.00000
Zr6 0.01121 0.02488 0.00000
Zr7 -0.00852 0.00969 0.00000
Zr8 0.00852 -0.00969 0.00000
Zr9 -0.00540 0.04273 0.00000
Zr10 -0.01121 0.02488 0.00000
Zr11 0.00540 -0.04273 0.00000
Zr12 0.01121 -0.02488 0.00000
Nd1 -0.00137 -0.01436 0.00000
Nd2 -0.00323 -0.00106 0.00000
Nd3 0.00137 -0.01436 0.00000
Nd4 0.00323 0.00106 0.00000
Nd5 -0.00137 0.01436 0.00000
Nd6 -0.00323 0.00106 0.00000
Nd7 0.00137 0.01436 0.00000
Nd8 0.00323 -0.00106 0.00000
Tb1 -0.01943 0.02200 0.00000
Tb2 0.01943 0.02200 0.00000
Tb3 -0.01943 -0.02200 0.00000
Tb4 0.01943 -0.02200 0.00000

strain yy -1%
stress -0.4440 -1.0465 -0.4293 0.0000 0.0000 0.0000
Zr1 0.00624 0.02120 0.00000
Zr2 -0.00624 -0.02120 0.00000
Zr3 0.01337 0.03306 0.00000
Zr4 0.00001 0.01060 0.00000
Zr5 -0.01337 -0.03306 0.00000
Zr6 -0.00001 -0.01060 0.00000
Zr7 0.00624 -0.02120 0.00000
Zr8 -0.00624 0.02120 0.00000
Zr9 0.01337 -0.03306 0.00000
Zr10 0.00001 -0.01060 0.00000
Zr11 -0.01337 0.03306 0.00000
Zr12 -0.00001 0.01060 0.00000
Nd1 -0.00314 -0.00992 0.00000
Nd2 -0.00472 -0.00299 0.00000
Nd3 0.00314 -0.00992 0.00000
Nd4 0.00472 0.00299 0.00000
Nd5 -0.00314 0.00992 0.00000
Nd6 -0.00472 0.00299 0.00000
Nd7 0.00314 0.00992 0.00000
Nd8 0.00472 -0.00299 0.00000
Tb1 0.01256 0.00160 0.00000
Tb2 -0.01256 0.00160 0.00000
Tb3 0.01256 -0.00160 0.00000
Tb4 -0.01256 -0.00160 0.00000

strain zz +1%
stress 0.3982 0.3850 0.9421 0.0000 0.0000 0.0000
Zr1 -0.02012 0.00119 0.00000
Zr2 0.02012 -0.00119 0.00000
Zr3 -0.02301 -0.00560 0.00000
Zr4 -0.02121 -0.00145 0.00000
Zr5 0.02301 0.00560 0.00000
Zr6 0.02121 0.00145 0.00000
Zr7 -0.02012 -0.00119 0.00000
Zr8 0.02012 0.00119 0.00000
Zr9 -0.02301 0.00560 0.00000
Zr10 -0.02121 0.00145 0.00000
Zr11 0.02301 -0.00560 0.00000
Zr12 0.02121 -0.00145 0.00000
Nd1 -0.00488 -0.01213 0.00000
Nd2 -0.00295 0.00149 0.00000
Nd3 0.00488 -0.01213 0.00000
Nd4 0.00295 -0.00149 0.00000
Nd5 -0.00488 0.01213 0.00000
Nd6 -0.00295 -0.00149 0.00000
Nd7 0.00488 0.01213 0.00000
Nd8 0.00295 0.00149 0.00000
Tb1 -0.03286 0.01759 0.00000
Tb2 0.03286 0.01759 0.00000
Tb3 -0.03286 -0.01759 0.00000
Tb4 0.03286 -0.01759 0.00000

strain zz -1%
stress -0.5186 -0.4045 -1.0413 0.0000 0.0000 0.0000
Zr1 0.01745 0.01039 0.00000
Zr2 -0.01745 -0.01039 0.00000
Zr3 0.03114 -0.00376 0.00000
Zr4 0.00919 -0.01277 0.00000
Zr5 -0.03114 0.00376 0.00000
Zr6 -0.00919 0.01277 0.00000
Zr7 0.01745 -0.01039 0.00000
Zr8 -0.01745 0.01039 0.00000
Zr9 0.03114 0.00376 0.00000
Zr10 0.00919 0.01277 0.00000
Zr11 -0.03114 -0.00376 0.00000
Zr12 -0.00919 -0.01277 0.00000
Nd1 -0.00129 -0.01178 0.00000
Nd2 -0.00439 -0.00494 0.00000
Nd3 0.00129 -0.01178 0.00000
Nd4 0.00439 0.00494 0.00000
Nd5 -0.00129 0.01178 0.00000
Nd6 -0.00439 0.00494 0.00000
Nd7 0.00129 0.01178 0.00000
Nd8 0.00439 -0.00494 0.00000
Tb1 0.02556 0.00549 0.00000
Tb2 -0.02556 0.00549 0.00000
Tb3 0.02556 -0.00549 0.00000
Tb4 -0.02556 -0.00549 0.00000

strain yz +2%
stress -0.0454 -0.0114 -0.0306 0.5026 0.0000 0.0000
Zr1 -0.00126 0.00678 0.01562
Zr2 0.00126 -0.00678 -0.01562
Zr3 0.00420 0.00022 0.02715
Zr4 -0.00461 -0.00415 -0.01924
Zr5 -0.00420 -0.00022 -0.02715
Zr6 0.00461 0.00415 0.01924
Zr7 -0.00126 -0.00678 -0.01562
Zr8 0.00126 0.00678 0.01562
Zr9 0.00420 -0.00022 -0.02715
Zr10 -0.00461 0.00415 0.01924
Zr11 -0.00420 0.00022 0.02715
Zr12 0.00461 -0.00415 -0.01924
Nd1 -0.00172 -0.01155 -0.00238
Nd2 -0.00463 -0.00119 -0.00015
Nd3 0.00172 -0.01155 -0.00238
Nd4 0.00463 0.00119 0.00015
Nd5 -0.00172 0.01155 0.00238
Nd6 -0.00463 0.00119 0.00015
Nd7 0.00172 0.01155 0.00238
Nd8 0.00463 -0.00119 -0.00015
Tb1 -0.00483 0.01011 -0.00430
Tb2 0.00483 0.01011 -0.00430
Tb3 -0.00483 -0.01011 0.00430
Tb4 0.00483 -0.01011 0.00430

strain yz -2%
stress -0.0454 -0.0114 -0.0306 -0.5026 0.0000 0.0000
Zr1 -0.00126 0.00678 -0.01562
Zr2 0.00126 -0.00678 0.01562
Zr3 0.00420 0.00022 -0.02715
Zr4 -0.00461 -0.00415 0.01924
Zr5 -0.00420 -0.00022 0.02715
Zr6 0.00461 0.00415 -0.01924
Zr7 -0.00126 -0.00678 0.01562
Zr8 0.00126 0.00678 -0.01562
Zr9 0.00420 -0.00022 0.02715
Zr10 -0.00461 0.00415 -0.01924
Zr11 -0.00420 0.00022 -0.02715
Zr12 0.00461 -0.00415 0.01924
Nd1 -0.00172 -0.01155 0.00238
Nd2 -0.00463 -0.00119 0.00015
Nd3 0.00172 -0.01155 0.00238
Nd4 0.00463 0.00119 -0.00015
Nd5 -0.00172 0.01155 -0.00238
Nd6 -0.00463 0.00119 -0.00015
Nd7 0.00172 0.01155 -0.00238
Nd8 0.00463 -0.00119 0.00015
Tb1 -0.00483 0.01011 0.00430
Tb2 0.00483 0.01011 0.00430
Tb3 -0.00483 -0.01011 -0.00430
Tb4 0.00483 -0.01011 -0.00430

strain xz +2%
stress -0.0535 -0.0032 -0.0245 0.0000 0.5946 0.0000
Zr1 -0.00184 0.00424 0.01265
Zr2 0.00184 -0.00424 -0.01265
Zr3 0.00495 -0.00581 0.01546
Zr4 -0.00506 -0.00867 0.00296
Zr5 -0.00495 0.00581 -0.01546
Zr6 0.00506 0.00867 -0.00296
Zr7 -0.00184 -0.00424 0.01265
Zr8 0.00184 0.00424 -0.01265
Zr9 0.00495 0.00581 0.01546
Zr10 -0.00506 0.00867 0.00296
Zr11 -0.00495 -0.00581 -0.01546
Zr12 0.00506 -0.00867 -0.00296
Nd1 -0.00254 -0.01135 -0.01846
Nd2 -0.00281 -0.00163 0.00895
Nd3 0.00254 -0.01135 0.01846
Nd4 0.00281 0.00163 -0.00895
Nd5 -0.00254 0.01135 -0.01846
Nd6 -0.00281 0.00163 0.00895
Nd7 0.00254 0.01135 0.01846
Nd8 0.00281 -0.00163 -0.00895
Tb1 -0.00325 0.01237 -0.03985
Tb2 0.00325 0.01237 0.03985
Tb3 -0.00325 -0.01237 -0.03985
Tb4 0.00325 -0.01237 0.03985

strain xz -2%
stress -0.0535 -0.0032 -0.0245 0.0000 -0.5946 0.0000
Zr1 -0.00184 0.00424 -0.01265
Zr2 0.00184 -0.00424 0.01265
Zr3 0.00495 -0.00581 -0.01546
Zr4 -0.00506 -0.00867 -0.00296
Zr5 -0.00495 0.00581 0.01546
Zr6 0.00506 0.00867 0.00296
Zr7 -0.00184 -0.00424 -0.01265
Zr8 0.00184 0.00424 0.01265
Zr9 0.00495 0.00581 -0.01546
Zr10 -0.00506 0.00867 -0.00296
Zr11 -0.00495 -0.00581 0.01546
Zr12 0.00506 -0.00867 0.00296
Nd1 -0.00254 -0.01135 0.01846
Nd2 -0.00281 -0.00163 -0.00895
Nd3 0.00254 -0.01135 -0.01846
Nd4 0.00281 0.00163 0.00895
Nd5 -0.00254 0.01135 0.01846
Nd6 -0.00281 0.00163 -0.00895
Nd7 0.00254 0.01135 -0.01846
Nd8 0.00281 -0.00163 0.00895
Tb1 -0.00325 0.01237 0.03985
Tb2 0.00325 0.01237 -0.03985
Tb3 -0.00325 -0.01237 0.03985
Tb4 0.00325 -0.01237 -0.03985

strain xy +2%
stress -0.0596 -0.0164 -0.0237 0.0000 0.0000 0.7485
Zr1 0.03893 0.00944 0.00000
Zr2 -0.03893 -0.00944 0.00000
Zr3 0.01698 -0.04448 0.00000
Zr4 0.02800 0.00578 0.00000
Zr5 -0.01698 0.04448 0.00000
Zr6 -0.02800 -0.00578 0.00000
Zr7 -0.04000 -0.00129 0.00000
Zr8 0.04000 0.00129 0.00000
Zr9 -0.00538 -0.03437 0.00000
Zr10 -0.04113 0.02243 0.00000
Zr11 0.00538 0.03437 0.00000
Zr12 0.04113 -0.02243 0.00000
Nd1 -0.01314 -0.02924 0.00000
Nd2 -0.01913 0.02242 0.00000
Nd3 -0.00804 0.00435 0.00000
Nd4 0.01913 -0.02242 0.00000
Nd5 0.00804 -0.00435 0.00000
Nd6 0.01042 0.02552 0.00000
Nd7 0.01314 0.02924 0.00000
Nd8 -0.01042 -0.02552 0.00000
Tb1 -0.03150 -0.03305 0.00000
Tb2 -0.02487 0.05466 0.00000
Tb3 0.02487 -0.05466 0.00000
Tb4 0.03150 0.03305 0.00000

strain xy -2%
stress -0.0596 -0.0164 -0.0237 0.0000 0.0000 -0.7485
Zr1 -0.04000 0.00129 0.00000
Zr2 0.04000 -0.00129 0.00000
Zr3 -0.00538 0.03437 0.00000
Zr4 -0.04113 -0.02243 0.00000
Zr5 0.00538 -0.03437 0.00000
Zr6 0.04113 0.02243 0.00000
Zr7 0.03893 -0.00944 0.00000
Zr8 -0.03893 0.00944 0.00000
Zr9 0.01698 0.04448 0.00000
Zr10 0.02800 -0.00578 0.00000
Zr11 -0.01698 -0.04448 0.00000
Zr12 -0.02800 0.00578 0.00000
Nd1 0.00804 0.00435 0.00000
Nd2 0.01042 -0.02552 0.00000
Nd3 0.01314 -0.02924 0.00000
Nd4 -0.01042 0.02552 0.00000
Nd5 -0.01314 0.02924 0.00000
Nd6 -0.01913 -0.02242 0.00000
Nd7 -0.00804 -0.00435 0.00000
Nd8 0.01913 0.02242 0.00000
Tb1 0.02487 0.05466 0.00000
Tb2 0.03150 -0.03305 0.00000
Tb3 -0.03150 0.03305 0.00000
Tb4 -0.02487 -0.05466 0.00000
```

## The squeezed cell

Its vectors, as rows in Å, are:

```
  0.0000    0.0000   -5.1738
  0.0000   -5.4863    0.0000
-23.9190    0.0000    0.0000
```

It returned this stress in GPa, positive in tension:

```
-0.6001   0.0000   0.0000
 0.0000  -0.5834   0.0000
 0.0000   0.0000  -0.5923
```

So its pressure is +0.5923 GPa from the relaxed cell's -0.0004, at a volume -1.20% from it. The largest force left on an atom is 2.0 meV/Å. Its displaced cells returned these forces in eV/Å, with the shifts in Å:

```
at rest
Zr1 0.00162 0.00018 0.00000
Zr2 -0.00162 -0.00018 0.00000
Zr3 0.00029 0.00049 0.00000
Zr4 0.00116 -0.00025 0.00000
Zr5 -0.00029 -0.00049 0.00000
Zr6 -0.00116 0.00025 0.00000
Zr7 0.00162 -0.00018 0.00000
Zr8 -0.00162 0.00018 0.00000
Zr9 0.00029 -0.00049 0.00000
Zr10 0.00116 0.00025 0.00000
Zr11 -0.00029 0.00049 0.00000
Zr12 -0.00116 -0.00025 0.00000
Nd1 -0.00013 0.00195 0.00000
Nd2 -0.00071 0.00012 0.00000
Nd3 0.00013 0.00195 0.00000
Nd4 0.00071 -0.00012 0.00000
Nd5 -0.00013 -0.00195 0.00000
Nd6 -0.00071 -0.00012 0.00000
Nd7 0.00013 -0.00195 0.00000
Nd8 0.00071 0.00012 0.00000
Tb1 -0.00023 -0.00069 0.00000
Tb2 0.00023 -0.00069 0.00000
Tb3 -0.00023 0.00069 0.00000
Tb4 0.00023 0.00069 0.00000

Zr1 moved by 0.00000 -0.01091 -0.01029
Zr1 0.00060 0.08054 0.05595
Zr2 -0.00901 -0.00282 -0.02164
Zr3 0.00005 -0.00046 0.00004
Zr4 0.01025 -0.03042 -0.00357
Zr5 -0.00074 0.00232 0.00739
Zr6 0.00057 0.00248 0.00516
Zr7 0.00255 -0.01457 -0.01162
Zr8 -0.01084 -0.02852 -0.00346
Zr9 0.00016 -0.00029 -0.00128
Zr10 0.00754 -0.00073 -0.02089
Zr11 -0.00454 -0.00385 -0.00380
Zr12 0.00306 -0.00380 -0.00162
Nd1 -0.00014 0.00190 0.00006
Nd2 -0.00057 0.00031 0.00009
Nd3 0.00034 0.00202 0.00017
Nd4 0.00050 -0.00021 0.00012
Nd5 -0.00027 -0.00183 -0.00007
Nd6 -0.00077 -0.00022 -0.00001
Nd7 -0.00004 -0.00206 -0.00020
Nd8 0.00082 0.00026 0.00027
Tb1 -0.00006 -0.00047 -0.00007
Tb2 -0.00025 -0.00090 0.00016
Tb3 0.00024 0.00045 -0.00020
Tb4 0.00055 0.00088 -0.00101

Zr1 moved by 0.00000 0.01091 0.01029
Zr1 0.00251 -0.08011 -0.05588
Zr2 0.00681 0.00308 0.02225
Zr3 0.00044 0.00143 -0.00005
Zr4 -0.00832 0.03000 0.00358
Zr5 0.00021 -0.00333 -0.00722
Zr6 -0.00296 -0.00201 -0.00511
Zr7 0.00065 0.01299 0.01019
Zr8 0.00809 0.02891 0.00345
Zr9 0.00036 -0.00083 0.00126
Zr10 -0.00616 0.00179 0.02152
Zr11 0.00411 0.00485 0.00372
Zr12 -0.00548 0.00336 0.00164
Nd1 -0.00011 0.00199 -0.00007
Nd2 -0.00083 -0.00008 -0.00010
Nd3 -0.00008 0.00190 -0.00016
Nd4 0.00095 -0.00002 -0.00012
Nd5 0.00001 -0.00205 0.00007
Nd6 -0.00066 0.00000 0.00002
Nd7 0.00029 -0.00183 0.00020
Nd8 0.00060 -0.00006 -0.00027
Tb1 -0.00041 -0.00089 0.00005
Tb2 0.00076 -0.00053 -0.00018
Tb3 -0.00076 0.00093 0.00021
Tb4 -0.00003 0.00052 0.00099

Zr1 moved by -0.01500 0.00000 0.00000
Zr1 0.10282 -0.00106 0.00000
Zr2 -0.02048 -0.01105 0.00000
Zr3 -0.00123 0.00041 0.00000
Zr4 -0.01614 -0.00848 0.00000
Zr5 0.00627 0.00048 0.00000
Zr6 0.00212 0.00149 0.00000
Zr7 0.01167 -0.00145 0.00000
Zr8 -0.01882 0.01316 0.00000
Zr9 0.00094 -0.00075 0.00000
Zr10 -0.01708 0.01035 0.00000
Zr11 -0.02968 0.00679 0.00000
Zr12 -0.02049 -0.00730 0.00000
Nd1 -0.00029 0.00186 0.00000
Nd2 -0.00073 0.00016 0.00000
Nd3 0.00007 0.00214 0.00000
Nd4 0.00009 -0.00041 0.00000
Nd5 0.00023 -0.00215 0.00000
Nd6 -0.00086 0.00010 0.00000
Nd7 -0.00010 -0.00198 0.00000
Nd8 0.00094 0.00018 0.00000
Tb1 -0.00017 -0.00118 0.00000
Tb2 0.00352 -0.00276 0.00000
Tb3 -0.00201 0.00109 0.00000
Tb4 -0.00059 0.00036 0.00000

Zr1 moved by 0.01500 0.00000 0.00000
Zr1 -0.09962 0.00157 0.00000
Zr2 0.01757 0.01070 0.00000
Zr3 0.00189 0.00057 0.00000
Zr4 0.01839 0.00785 0.00000
Zr5 -0.00662 -0.00150 0.00000
Zr6 -0.00459 -0.00096 0.00000
Zr7 -0.00851 0.00117 0.00000
Zr8 0.01575 -0.01286 0.00000
Zr9 -0.00034 -0.00028 0.00000
Zr10 0.01913 -0.00976 0.00000
Zr11 0.02786 -0.00577 0.00000
Zr12 0.01914 0.00672 0.00000
Nd1 0.00005 0.00204 0.00000
Nd2 -0.00070 0.00007 0.00000
Nd3 0.00016 0.00176 0.00000
Nd4 0.00136 0.00018 0.00000
Nd5 -0.00048 -0.00176 0.00000
Nd6 -0.00055 -0.00031 0.00000
Nd7 0.00034 -0.00192 0.00000
Nd8 0.00051 0.00003 0.00000
Tb1 -0.00029 -0.00027 0.00000
Tb2 -0.00304 0.00136 0.00000
Tb3 0.00157 0.00031 0.00000
Tb4 0.00103 0.00102 0.00000

Zr3 moved by 0.00000 -0.01091 -0.01029
Zr1 0.00161 -0.00078 0.00004
Zr2 -0.00088 0.00267 0.00733
Zr3 -0.00304 0.08060 0.04856
Zr4 0.00169 -0.00063 0.00085
Zr5 -0.00024 -0.00038 0.00146
Zr6 0.00150 -0.00189 -0.02238
Zr7 0.00177 0.00006 -0.00127
Zr8 -0.00622 -0.00414 -0.00380
Zr9 0.00350 -0.01804 0.00020
Zr10 0.00120 0.00083 -0.00145
Zr11 -0.00061 -0.00005 -0.00095
Zr12 0.00546 -0.03608 -0.00464
Nd1 -0.00095 0.00185 0.00049
Nd2 -0.00090 -0.00055 0.00127
Nd3 0.00013 0.00214 0.00003
Nd4 0.00090 0.00019 -0.00006
Nd5 -0.00001 -0.00146 -0.00054
Nd6 0.00127 -0.00094 -0.00033
Nd7 0.00024 -0.00224 -0.00008
Nd8 0.00057 -0.00003 0.00010
Tb1 -0.00539 -0.00379 -0.02284
Tb2 0.00013 -0.00063 -0.00029
Tb3 -0.00201 -0.01732 -0.00174
Tb4 0.00028 0.00063 0.00003

Zr3 moved by 0.00000 0.01091 0.01029
Zr1 0.00173 0.00110 -0.00005
Zr2 -0.00232 -0.00298 -0.00727
Zr3 0.00402 -0.07901 -0.04820
Zr4 0.00070 0.00011 -0.00085
Zr5 -0.00033 -0.00058 -0.00149
Zr6 -0.00467 0.00284 0.02326
Zr7 0.00143 -0.00048 0.00127
Zr8 0.00292 0.00455 0.00372
Zr9 -0.00296 0.01613 -0.00166
Zr10 0.00104 -0.00031 0.00146
Zr11 0.00008 0.00100 0.00099
Zr12 -0.00854 0.03527 0.00460
Nd1 0.00070 0.00209 -0.00049
Nd2 -0.00069 0.00072 -0.00134
Nd3 0.00010 0.00174 -0.00003
Nd4 0.00053 -0.00042 0.00007
Nd5 -0.00021 -0.00247 0.00054
Nd6 -0.00267 0.00072 0.00035
Nd7 0.00003 -0.00165 0.00009
Nd8 0.00085 0.00026 -0.00011
Tb1 0.00587 0.00264 0.02322
Tb2 0.00033 -0.00071 0.00029
Tb3 0.00185 0.01872 0.00170
Tb4 0.00020 0.00071 -0.00004

Zr3 moved by -0.01500 0.00000 0.00000
Zr1 -0.00003 -0.00007 0.00000
Zr2 0.00501 -0.00079 0.00000
Zr3 0.09828 -0.00431 0.00000
Zr4 -0.00193 -0.00019 0.00000
Zr5 0.00044 -0.00042 0.00000
Zr6 -0.01997 0.00856 0.00000
Zr7 0.00215 -0.00009 0.00000
Zr8 -0.03111 0.00613 0.00000
Zr9 -0.00236 -0.00494 0.00000
Zr10 0.00032 0.00018 0.00000
Zr11 -0.00069 0.00096 0.00000
Zr12 -0.01537 -0.01024 0.00000
Nd1 -0.00029 0.00296 0.00000
Nd2 -0.00249 -0.00256 0.00000
Nd3 -0.00010 0.00158 0.00000
Nd4 0.00040 -0.00008 0.00000
Nd5 -0.00023 -0.00178 0.00000
Nd6 0.00263 -0.00106 0.00000
Nd7 0.00012 -0.00225 0.00000
Nd8 0.00103 0.00008 0.00000
Tb1 -0.01970 -0.00532 0.00000
Tb2 0.00019 -0.00106 0.00000
Tb3 -0.01698 0.01387 0.00000
Tb4 0.00068 0.00084 0.00000

Zr3 moved by 0.01500 0.00000 0.00000
Zr1 0.00308 0.00046 0.00000
Zr2 -0.00789 0.00053 0.00000
Zr3 -0.09583 0.00539 0.00000
Zr4 0.00411 -0.00030 0.00000
Zr5 -0.00091 -0.00054 0.00000
Zr6 0.01789 -0.00812 0.00000
Zr7 0.00087 -0.00036 0.00000
Zr8 0.02643 -0.00578 0.00000
Zr9 0.00261 0.00393 0.00000
Zr10 0.00184 0.00029 0.00000
Zr11 0.00023 0.00001 0.00000
Zr12 0.01309 0.01016 0.00000
Nd1 0.00005 0.00093 0.00000
Nd2 0.00090 0.00284 0.00000
Nd3 0.00033 0.00233 0.00000
Nd4 0.00103 -0.00015 0.00000
Nd5 0.00003 -0.00215 0.00000
Nd6 -0.00410 0.00086 0.00000
Nd7 0.00013 -0.00164 0.00000
Nd8 0.00038 0.00014 0.00000
Tb1 0.01906 0.00392 0.00000
Tb2 0.00034 -0.00031 0.00000
Tb3 0.01651 -0.01296 0.00000
Tb4 -0.00020 0.00051 0.00000

Zr4 moved by 0.00000 -0.01091 -0.01029
Zr1 -0.00407 -0.03009 -0.00355
Zr2 -0.00072 0.00204 0.00517
Zr3 0.00029 0.00012 0.00084
Zr4 0.00285 0.08468 0.06459
Zr5 0.00535 -0.00258 -0.02239
Zr6 -0.00285 -0.00063 -0.00052
Zr7 -0.00526 -0.00118 -0.02088
Zr8 0.00347 -0.00338 -0.00163
Zr9 0.00032 0.00009 -0.00146
Zr10 0.00146 -0.01439 -0.01760
Zr11 0.00692 -0.03511 -0.00458
Zr12 -0.00129 -0.00070 -0.00032
Nd1 -0.00019 0.00188 0.00011
Nd2 -0.00061 0.00032 0.00011
Nd3 -0.00002 0.00198 0.00046
Nd4 0.00123 0.00069 -0.00171
Nd5 -0.00025 -0.00191 -0.00016
Nd6 -0.00053 -0.00032 -0.00010
Nd7 0.00002 -0.00222 -0.00034
Nd8 0.00101 0.00026 0.00099
Tb1 -0.00036 -0.00064 0.00012
Tb2 -0.00189 0.00020 0.00233
Tb3 0.00004 0.00066 0.00013
Tb4 -0.00493 0.00022 0.00037

Zr4 moved by 0.00000 0.01091 0.01029
Zr1 0.00781 0.03033 0.00359
Zr2 -0.00250 -0.00244 -0.00510
Zr3 0.00021 0.00086 -0.00086
Zr4 -0.00055 -0.08489 -0.06466
Zr5 -0.00678 0.00215 0.02325
Zr6 0.00047 0.00107 0.00049
Zr7 0.00937 0.00134 0.02153
Zr8 -0.00672 0.00378 0.00164
Zr9 0.00024 -0.00105 0.00145
Zr10 0.00091 0.01369 0.01601
Zr11 -0.00792 0.03625 0.00465
Zr12 -0.00108 0.00016 0.00034
Nd1 -0.00004 0.00200 -0.00011
Nd2 -0.00080 -0.00009 -0.00011
Nd3 0.00028 0.00193 -0.00046
Nd4 0.00020 -0.00088 0.00170
Nd5 -0.00002 -0.00197 0.00016
Nd6 -0.00089 0.00009 0.00011
Nd7 0.00021 -0.00169 0.00033
Nd8 0.00045 -0.00006 -0.00099
Tb1 -0.00013 -0.00073 -0.00012
Tb2 0.00244 -0.00168 -0.00227
Tb3 -0.00052 0.00070 -0.00013
Tb4 0.00536 0.00114 -0.00046

Zr4 moved by -0.01500 0.00000 0.00000
Zr1 -0.01554 0.01289 0.00000
Zr2 0.00168 0.00222 0.00000
Zr3 -0.00274 0.00116 0.00000
Zr4 0.09201 0.00229 0.00000
Zr5 -0.01896 0.00368 0.00000
Zr6 0.00100 -0.00204 0.00000
Zr7 -0.01640 -0.00961 0.00000
Zr8 -0.02086 -0.00569 0.00000
Zr9 -0.00047 -0.00060 0.00000
Zr10 0.01024 -0.00014 0.00000
Zr11 -0.01435 -0.00907 0.00000
Zr12 -0.00053 -0.00009 0.00000
Nd1 0.00005 0.00206 0.00000
Nd2 -0.00084 0.00022 0.00000
Nd3 0.00038 0.00208 0.00000
Nd4 -0.00001 -0.00110 0.00000
Nd5 -0.00018 -0.00223 0.00000
Nd6 -0.00060 -0.00016 0.00000
Nd7 -0.00006 -0.00144 0.00000
Nd8 0.00134 0.00001 0.00000
Tb1 -0.00095 -0.00107 0.00000
Tb2 0.00494 0.00297 0.00000
Tb3 -0.00066 0.00064 0.00000
Tb4 -0.01851 0.00303 0.00000

Zr4 moved by 0.01500 0.00000 0.00000
Zr1 0.01900 -0.01264 0.00000
Zr2 -0.00503 -0.00263 0.00000
Zr3 0.00330 -0.00021 0.00000
Zr4 -0.09109 -0.00239 0.00000
Zr5 0.01890 -0.00479 0.00000
Zr6 -0.00326 0.00252 0.00000
Zr7 0.01981 0.00921 0.00000
Zr8 0.01878 0.00606 0.00000
Zr9 0.00106 -0.00039 0.00000
Zr10 -0.00803 0.00061 0.00000
Zr11 0.01411 0.01017 0.00000
Zr12 -0.00167 -0.00038 0.00000
Nd1 -0.00029 0.00186 0.00000
Nd2 -0.00057 -0.00002 0.00000
Nd3 -0.00009 0.00182 0.00000
Nd4 0.00143 0.00085 0.00000
Nd5 -0.00012 -0.00166 0.00000
Nd6 -0.00081 -0.00006 0.00000
Nd7 0.00032 -0.00248 0.00000
Nd8 0.00006 0.00025 0.00000
Tb1 0.00042 -0.00032 0.00000
Tb2 -0.00432 -0.00427 0.00000
Tb3 0.00019 0.00072 0.00000
Tb4 0.01792 -0.00183 0.00000

Nd1 moved by 0.00000 -0.01091 -0.01029
Zr1 0.00155 0.00014 0.00007
Zr2 -0.00164 -0.00031 -0.00020
Zr3 0.00104 0.00036 0.00047
Zr4 0.00124 -0.00032 0.00011
Zr5 -0.00051 -0.00079 -0.00008
Zr6 -0.00079 0.00000 -0.00031
Zr7 0.00175 -0.00007 -0.00007
Zr8 -0.00176 0.00025 0.00016
Zr9 0.00016 0.00002 -0.00053
Zr10 0.00137 0.00029 -0.00016
Zr11 -0.00002 0.00070 0.00003
Zr12 -0.00125 -0.00023 0.00045
Nd1 0.00062 0.03020 0.02959
Nd2 -0.00173 -0.00706 -0.00460
Nd3 -0.00011 -0.00329 -0.00583
Nd4 0.00108 -0.00036 -0.00065
Nd5 -0.00015 -0.01038 -0.00580
Nd6 -0.00053 -0.00449 -0.00893
Nd7 -0.00022 -0.00540 -0.00588
Nd8 0.00079 0.00051 0.00137
Tb1 -0.00043 -0.00001 0.00084
Tb2 -0.00034 -0.00031 0.00010
Tb3 -0.00022 -0.00007 -0.00050
Tb4 0.00008 0.00063 0.00036

Nd1 moved by 0.00000 0.01091 0.01029
Zr1 0.00168 0.00023 -0.00006
Zr2 -0.00159 -0.00008 0.00020
Zr3 -0.00044 0.00060 -0.00051
Zr4 0.00110 -0.00020 -0.00011
Zr5 -0.00006 -0.00020 0.00008
Zr6 -0.00155 0.00053 0.00035
Zr7 0.00148 -0.00030 0.00007
Zr8 -0.00148 0.00013 -0.00017
Zr9 0.00043 -0.00100 0.00055
Zr10 0.00096 0.00022 0.00016
Zr11 -0.00056 0.00029 -0.00003
Zr12 -0.00106 -0.00028 -0.00047
Nd1 -0.00072 -0.02618 -0.02940
Nd2 0.00021 0.00716 0.00473
Nd3 0.00027 0.00717 0.00583
Nd4 0.00043 0.00013 0.00065
Nd5 -0.00005 0.00639 0.00567
Nd6 -0.00093 0.00437 0.00879
Nd7 0.00039 0.00147 0.00586
Nd8 0.00064 -0.00026 -0.00137
Tb1 -0.00001 -0.00138 -0.00083
Tb2 0.00077 -0.00106 -0.00009
Tb3 -0.00027 0.00150 0.00048
Tb4 0.00036 0.00074 -0.00037

Nd1 moved by -0.01500 0.00000 0.00000
Zr1 0.00144 0.00017 0.00000
Zr2 -0.00184 -0.00042 0.00000
Zr3 0.00011 -0.00065 0.00000
Zr4 0.00132 -0.00036 0.00000
Zr5 -0.00029 -0.00034 0.00000
Zr6 -0.00135 0.00013 0.00000
Zr7 0.00197 0.00000 0.00000
Zr8 -0.00166 -0.00010 0.00000
Zr9 0.00015 -0.00064 0.00000
Zr10 0.00114 0.00042 0.00000
Zr11 -0.00050 0.00047 0.00000
Zr12 -0.00092 -0.00006 0.00000
Nd1 0.04651 0.00295 0.00000
Nd2 -0.01363 -0.00091 0.00000
Nd3 -0.00809 0.00221 0.00000
Nd4 -0.00346 -0.00006 0.00000
Nd5 -0.00122 -0.00193 0.00000
Nd6 -0.01312 -0.00024 0.00000
Nd7 -0.01099 -0.00238 0.00000
Nd8 0.00379 0.00001 0.00000
Tb1 0.00388 -0.00089 0.00000
Tb2 0.00062 -0.00155 0.00000
Tb3 -0.00415 0.00303 0.00000
Tb4 0.00029 0.00114 0.00000

Nd1 moved by 0.01500 0.00000 0.00000
Zr1 0.00177 0.00021 0.00000
Zr2 -0.00139 0.00003 0.00000
Zr3 0.00045 0.00162 0.00000
Zr4 0.00100 -0.00016 0.00000
Zr5 -0.00028 -0.00064 0.00000
Zr6 -0.00099 0.00039 0.00000
Zr7 0.00125 -0.00038 0.00000
Zr8 -0.00156 0.00047 0.00000
Zr9 0.00040 -0.00035 0.00000
Zr10 0.00121 0.00010 0.00000
Zr11 -0.00007 0.00050 0.00000
Zr12 -0.00139 -0.00046 0.00000
Nd1 -0.04652 0.00111 0.00000
Nd2 0.01171 0.00111 0.00000
Nd3 0.00837 0.00169 0.00000
Nd4 0.00496 -0.00018 0.00000
Nd5 0.00115 -0.00207 0.00000
Nd6 0.01152 0.00001 0.00000
Nd7 0.01121 -0.00155 0.00000
Nd8 -0.00230 0.00021 0.00000
Tb1 -0.00426 -0.00049 0.00000
Tb2 -0.00016 0.00020 0.00000
Tb3 0.00374 -0.00161 0.00000
Tb4 0.00018 0.00024 0.00000

Nd2 moved by 0.00000 -0.01091 -0.01029
Zr1 0.00165 0.00039 0.00009
Zr2 -0.00183 -0.00028 0.00012
Zr3 -0.00165 -0.00013 0.00130
Zr4 0.00125 -0.00005 0.00011
Zr5 -0.00025 -0.00018 -0.00006
Zr6 -0.00187 0.00105 -0.00171
Zr7 0.00147 -0.00030 -0.00002
Zr8 -0.00167 0.00034 0.00028
Zr9 0.00097 -0.00138 -0.00033
Zr10 0.00120 0.00004 -0.00010
Zr11 -0.00026 0.00034 0.00010
Zr12 -0.00107 -0.00008 0.00098
Nd1 -0.00081 -0.00508 -0.00471
Nd2 0.00234 0.02902 0.03065
Nd3 0.00017 0.00235 0.00137
Nd4 0.00061 -0.00033 -0.00026
Nd5 0.00001 -0.00643 -0.00882
Nd6 -0.00044 -0.00971 -0.00791
Nd7 0.00018 -0.00222 -0.00066
Nd8 0.00044 -0.00004 0.00049
Tb1 -0.00121 -0.00851 -0.00117
Tb2 0.00042 -0.00047 -0.00010
Tb3 0.00022 0.00116 -0.00960
Tb4 0.00015 0.00050 -0.00006

Nd2 moved by 0.00000 0.01091 0.01029
Zr1 0.00158 -0.00001 -0.00010
Zr2 -0.00141 -0.00009 -0.00012
Zr3 0.00228 0.00114 -0.00131
Zr4 0.00107 -0.00046 -0.00011
Zr5 -0.00030 -0.00079 0.00007
Zr6 -0.00045 -0.00052 0.00170
Zr7 0.00176 -0.00008 0.00002
Zr8 -0.00156 0.00002 -0.00027
Zr9 -0.00043 0.00028 0.00036
Zr10 0.00112 0.00046 0.00011
Zr11 -0.00030 0.00063 -0.00011
Zr12 -0.00124 -0.00040 -0.00100
Nd1 0.00067 0.00913 0.00462
Nd2 -0.00389 -0.02890 -0.03064
Nd3 0.00002 0.00158 -0.00137
Nd4 0.00083 0.00015 0.00025
Nd5 -0.00017 0.00243 0.00891
Nd6 -0.00104 0.00954 0.00799
Nd7 0.00008 -0.00173 0.00065
Nd8 0.00099 0.00023 -0.00048
Tb1 0.00077 0.00711 0.00110
Tb2 0.00003 -0.00090 0.00011
Tb3 -0.00069 0.00031 0.00958
Tb4 0.00030 0.00087 0.00004

Nd2 moved by -0.01500 0.00000 0.00000
Zr1 0.00160 0.00037 0.00000
Zr2 -0.00226 -0.00049 0.00000
Zr3 -0.00139 0.00034 0.00000
Zr4 0.00103 -0.00012 0.00000
Zr5 -0.00059 -0.00023 0.00000
Zr6 -0.00190 0.00096 0.00000
Zr7 0.00146 -0.00012 0.00000
Zr8 -0.00139 0.00003 0.00000
Zr9 0.00361 -0.00322 0.00000
Zr10 0.00127 0.00001 0.00000
Zr11 0.00005 0.00068 0.00000
Zr12 -0.00053 -0.00063 0.00000
Nd1 -0.01255 0.00066 0.00000
Nd2 0.04607 0.00435 0.00000
Nd3 0.00310 0.00185 0.00000
Nd4 0.00189 -0.00026 0.00000
Nd5 -0.01234 -0.00224 0.00000
Nd6 0.00049 -0.00050 0.00000
Nd7 -0.00413 -0.00150 0.00000
Nd8 0.00036 0.00048 0.00000
Tb1 -0.00883 0.00365 0.00000
Tb2 0.00108 -0.00070 0.00000
Tb3 -0.01503 -0.00345 0.00000
Tb4 -0.00108 0.00010 0.00000

Nd2 moved by 0.01500 0.00000 0.00000
Zr1 0.00163 0.00000 0.00000
Zr2 -0.00100 0.00013 0.00000
Zr3 0.00201 0.00064 0.00000
Zr4 0.00129 -0.00038 0.00000
Zr5 0.00005 -0.00074 0.00000
Zr6 -0.00045 -0.00046 0.00000
Zr7 0.00177 -0.00026 0.00000
Zr8 -0.00183 0.00034 0.00000
Zr9 -0.00312 0.00219 0.00000
Zr10 0.00105 0.00050 0.00000
Zr11 -0.00061 0.00029 0.00000
Zr12 -0.00180 0.00013 0.00000
Nd1 0.01278 0.00333 0.00000
Nd2 -0.04779 -0.00422 0.00000
Nd3 -0.00299 0.00205 0.00000
Nd4 -0.00044 0.00005 0.00000
Nd5 0.01230 -0.00170 0.00000
Nd6 -0.00200 0.00032 0.00000
Nd7 0.00429 -0.00240 0.00000
Nd8 0.00116 -0.00028 0.00000
Tb1 0.00827 -0.00490 0.00000
Tb2 -0.00063 -0.00066 0.00000
Tb3 0.01453 0.00475 0.00000
Tb4 0.00152 0.00128 0.00000

Tb1 moved by 0.00000 -0.01091 -0.01029
Zr1 0.00128 0.00040 -0.00006
Zr2 -0.00185 0.00002 -0.00100
Zr3 -0.00321 -0.00271 -0.02325
Zr4 0.00089 -0.00021 0.00012
Zr5 -0.00016 -0.00053 0.00003
Zr6 0.00058 -0.00018 0.00047
Zr7 0.00133 -0.00042 -0.00020
Zr8 -0.00010 -0.00002 0.00016
Zr9 -0.00961 -0.01853 -0.00165
Zr10 0.00119 0.00023 0.00013
Zr11 -0.00001 0.00052 -0.00029
Zr12 -0.00382 0.00072 0.00226
Nd1 -0.00027 0.00265 0.00083
Nd2 0.00238 -0.00766 -0.00115
Nd3 0.00074 0.00233 0.00010
Nd4 0.00030 -0.00030 -0.00005
Nd5 -0.00178 -0.00274 -0.00049
Nd6 0.00222 0.00030 -0.00955
Nd7 0.00044 -0.00201 0.00037
Nd8 0.00074 0.00033 -0.00010
Tb1 0.00812 0.03754 0.04622
Tb2 0.00033 -0.00031 -0.00018
Tb3 -0.00011 -0.00969 -0.01323
Tb4 0.00037 0.00026 0.00051

Tb1 moved by 0.00000 0.01091 0.01029
Zr1 0.00194 -0.00003 0.00006
Zr2 -0.00136 -0.00034 0.00100
Zr3 0.00352 0.00373 0.02280
Zr4 0.00143 -0.00030 -0.00012
Zr5 -0.00040 -0.00045 -0.00004
Zr6 -0.00296 0.00073 -0.00037
Zr7 0.00189 0.00006 0.00021
Zr8 -0.00310 0.00035 -0.00018
Zr9 0.00991 0.01752 0.00179
Zr10 0.00113 0.00027 -0.00013
Zr11 -0.00055 0.00045 0.00029
Zr12 0.00145 -0.00117 -0.00233
Nd1 0.00002 0.00127 -0.00084
Nd2 -0.00384 0.00796 0.00113
Nd3 -0.00053 0.00159 -0.00010
Nd4 0.00116 0.00007 0.00005
Nd5 0.00159 -0.00117 0.00049
Nd6 -0.00374 -0.00055 0.00963
Nd7 -0.00022 -0.00189 -0.00037
Nd8 0.00071 -0.00011 0.00010
Tb1 -0.00797 -0.03925 -0.04645
Tb2 0.00012 -0.00105 0.00018
Tb3 -0.00027 0.01121 0.01369
Tb4 0.00008 0.00111 -0.00050
```
